# A shear to the peak of the stress for S1: AgB3PbF12

Its self-consistent runs, the preliminary ones and those for corrections included. Energies and band edges depend on the cutoff and k-points, and different programs and functionals share no zero. A gap that is reported also takes in k-points off these meshes
| Program | Functional | Cutoff (eV) | Cell | Å³/atom | k-points | Energy (eV) | Band edges on its mesh (eV) | Pressure (GPa) | Largest force (eV/Å) |
| --- | --- | --- | --- | --- | --- | --- | --- | --- | --- |
| Our DFT code | r2scan+rvv10 | 500 | Ag2Pb2B6F24 | 12.587 | 10 | −59429.87269 | 2.7180 7.1152 | 0.001 | 0.0020 |
| Our DFT code | r2scan+rvv10 | 500 | Ag2Pb2B6F24 | 12.587 | 32 | −59429.87293 | 2.7178 7.1158 | 0.001 | 0.0019 |
| Our DFT code | r2scan+rvv10 | 500 | Ag2Pb2B6F24 | 12.587 | 15 | −59429.87095 | 2.7126 7.1120 | 0.006 | 0.0020 |
| Our DFT code | r2scan+rvv10 | 500 | Ag2Pb2B6F24 | 12.713 | 15 | −59429.86635 | 2.5826 6.9577 | −0.281 | 0.0008 |
| Our DFT code | r2scan+rvv10 | 500 | Ag2Pb2B6F24 | 12.713 | 15 | −59429.86363 | 2.6093 7.0054 | −0.366 | 0.0014 |
| Our DFT code | r2scan+rvv10 | 500 | Ag2Pb2B6F24 | 12.713 | 15 | −59429.86659 | 2.5814 6.9743 | −0.286 | 0.0017 |
| Our DFT code | r2scan+rvv10 | 500 | Ag2Pb2B6F24 | 12.590 | 15 | −59429.87097 | 2.7092 7.1082 | 0.000 | 0.0007 |
| Our DFT code | r2scan+rvv10 | 500 | Ag2Pb2B6F24 | 12.599 | 15 | −59429.84538 | 2.6556 7.0632 | 0.017 | 0.0020 |
| Our DFT code | r2scan+rvv10 | 500 | Ag2Pb2B6F24 | 12.635 | 15 | −59429.85334 | 2.6364 7.0464 | −0.098 | 0.0009 |
| Our DFT code | r2scan+rvv10 | 500 | Ag2Pb2B6F24 | 12.707 | 15 | −59429.85130 | 2.5385 6.9852 | −0.289 | 0.0015 |
| Our DFT code | r2scan+rvv10 | 500 | Ag2Pb2B6F24 | 12.583 | 15 | −59429.86212 | 2.6761 7.1216 | 0.024 | 0.0008 |
| Our DFT code | r2scan+rvv10 | 500 | Ag2Pb2B6F24 | 12.593 | 15 | −59429.86241 | 2.6645 7.1112 | 0.001 | 0.0006 |
| Our DFT code | r2scan+rvv10 | 500 | Ag2Pb2B6F24 | 12.593 | 15 | −59429.86573 | 2.6951 7.0968 | 0.004 | 0.0014 |
| Our DFT code | r2scan+rvv10 | 500 | Ag2Pb2B6F24 | 12.599 | 15 | −59429.86578 | 2.6889 7.0868 | −0.011 | 0.0015 |
| Our DFT code | r2scan+rvv10 | 500 | Ag2Pb2B6F24 | 12.594 | 15 | −59429.86580 | 2.6958 7.0948 | −0.001 | 0.0016 |
| Our DFT code | r2scan+rvv10 | 500 | Ag2Pb2B6F24 | 12.598 | 15 | −59429.85823 | 2.6860 7.0851 | 0.001 | 0.0013 |
| Our DFT code | r2scan+rvv10 | 500 | Ag2Pb2B6F24 | 12.611 | 15 | −59429.86425 | 2.6824 7.0880 | −0.053 | 0.0012 |
| Our DFT code | r2scan+rvv10 | 500 | Ag2Pb2B6F24 | 12.626 | 15 | −59429.84997 | 2.6328 7.0771 | −0.102 | 0.0017 |
| Our DFT code | r2scan+rvv10 | 500 | Ag2Pb2B6F24 | 12.593 | 15 | −59429.86871 | 2.6891 7.1140 | −0.002 | 0.0007 |
| Our DFT code | r2scan+rvv10 | 500 | Ag2Pb2B6F24 | 12.594 | 15 | −59429.86887 | 2.6865 7.1141 | −0.000 | 0.0015 |
| Our DFT code | r2scan+rvv10 | 500 | Ag2Pb2B6F24 | 12.594 | 15 | −59429.86889 | 2.6861 7.1137 | −0.001 | 0.0009 |
| Our DFT code | r2scan+rvv10 | 500 | Ag2Pb2B6F24 | 12.592 | 15 | −59429.86881 | 2.7018 7.1006 | −0.002 | 0.0023 |
| Our DFT code | r2scan+rvv10 | 500 | Ag2Pb2B6F24 | 12.596 | 15 | −59429.86217 | 2.6818 7.0879 | 0.006 | 0.0009 |
| Our DFT code | r2scan+rvv10 | 500 | Ag2Pb2B6F24 | 12.603 | 15 | −59429.86289 | 2.6936 7.0837 | −0.019 | 0.0011 |
| Our DFT code | r2scan+rvv10 | 500 | Ag2Pb2B6F24 | 12.648 | 15 | −59429.86737 | 2.6387 7.0630 | −0.153 | 0.0016 |
| Our DFT code | r2scan+rvv10 | 500 | Ag2Pb2B6F24 | 12.595 | 15 | −59429.86968 | 2.7002 7.1090 | −0.010 | 0.0023 |
| Our DFT code | r2scan+rvv10 | 500 | Ag2Pb2B6F24 | 12.589 | 15 | −59429.87093 | 2.7029 7.1204 | 0.008 | 0.0013 |
| Our DFT code | r2scan+rvv10 | 500 | Ag2Pb2B6F24 | 12.593 | 15 | −59429.87096 | 2.6973 7.1141 | −0.002 | 0.0012 |
